# Thermal expansion and heat capacity: Al5Bi2Cl21, polymorph S515

The nominal charges in Al5Bi2Cl21 are Al +3, Bi +3 and Cl -1.

Thermal expansion and heat capacity of polymorph S515, from harmonic phonons in the learned potential
| At 300 K | Value | Error bar | The bar covers |
| --- | --- | --- | --- |
| Volume expansion, first order (10⁻⁶/K) | 153.9 | ±5.3 | supercell, mesh and strain |
| Grüneisen parameter, αBV/Cv | 0.96 | ±0.03 | supercell, mesh and strain |
| Cp (J/(K mol of atoms)) | 23.41 | ±0.13 | supercell, mesh and strain; the expansion's bar |
| Vibrational entropy (J/(K mol of atoms)) | 37.39 | ±0.10 | supercell, mesh and strain |
| Static bulk modulus (GPa) | 7.9 | ±0.1 | supercell, mesh and strain |
| Cp (J/(g K)) | 0.505 | ±0.003 | supercell, mesh and strain; the expansion's bar |
| Debye temperature of the hot limit, from the mean square frequency (K) | 480 | not calculated | nothing |

Linear expansion of S515 at 300 K, to first order (10⁻⁶/K)
| Run | Along a | Along b | Along c | Least principal value | Middle | Greatest |
| --- | --- | --- | --- | --- | --- | --- |
| Main | 70.6 | 57.1 | 32.0 | −22.9 | 67.1 | 109.8 |
| Repeated with other settings | 87.3 | 48.8 | 29.9 | −48.6 | 76.3 | 131.6 |

Against temperature
| T (K) | Volume expansion, first order (10⁻⁶/K) | Volume expansion, quasi-harmonic over volume (10⁻⁶/K) | Cp, first order (J/(g K)) | Bulk modulus, quasi-harmonic over volume (GPa) |
| --- | --- | --- | --- | --- |
| 100 | 138.5 | none | 0.337 | none |
| 200 | 150.6 | none | 0.452 | none |
| 300 | 153.9 | none | 0.505 | none |

Sources of the error bar on the first-order volume expansion of S515, added in quadrature
| Source | Arithmetic | Change (10⁻⁶/K) |
| --- | --- | --- |
| supercell, mesh and strain | 159.28 − 153.93 | 5.35 |

Limits and warnings
No bar covers anharmonicity beyond the quasi-harmonic level or the functional's error.
For S515 the route over volume gave too little to compare with, so the expansion's bar lacks the two theories' difference, which may be its largest part.
With the force constants interpolated between the supercell's own wave vectors, S515 has imaginary modes down to 0.14i THz, which are left out of any sum that meets them. At q = (−1/12, −1/12, −1/6) in the conventional cell's reciprocal axes, interpolation gives 0.14i THz, and a supercell that holds that wave vector gives 0.15 THz. So that mode is an artefact of the interpolation.
In S515 43% of the rms force at 300 K isn't harmonic, so its values at that temperature and above are rough.
No separate long-range electric term is added to the phonons, so the splitting of longitudinal from transverse optical modes is missing at Γ and rough near it.
Values above room temperature assume that the phase survives.

Wall time and hardware
The relaxation and the phonons at rest, under strain and at each volume, with their tests, in the learned potential, for S515 (56 atoms in the cell): 71 s on one H100 and 20 CPU cores, both shared with up to five other calculations.
